# The filling of voids for S1: Mg3TeI10

Its self-consistent runs, the preliminary ones and those for corrections included. Energies and band edges depend on the cutoff and k-points, and different programs and functionals share no zero
| Program | Functional | Cutoff (eV) | Cell | Å³/atom | k-points | Energy (eV) | Pressure (GPa) | Largest force (eV/Å) |
| --- | --- | --- | --- | --- | --- | --- | --- | --- |
| VASP | r2scan+rvv10 (spin) | 500 | Mg6Te2I20 | 37.152 | 6 | −584.62328 |  | 0.0372 |
| VASP | r2scan+rvv10 | 600 | Mg6Te2I20 | 37.108 | 4 | −584.65532 | 0.011 | 0.0241 |
| VASP | r2scan+rvv10 (spin) | 500 | Mg1I2 | 36.276 | 12 | −56.35275 |  | 0.0445 |
| VASP | r2scan+rvv10 | 600 | Mg1I2 | 34.425 | 7 | −56.37013 | −0.008 | 0.0004 |
| VASP | r2scan+rvv10 | 600 | Mg1I2 | 34.425 | 31 | −56.37313 | −0.014 | 0.0041 |
| VASP | r2scan+rvv10 (spin) | 500 | Te4I4 | 41.315 | 10 | −198.98969 |  | 0.1679 |
| VASP | r2scan+rvv10 | 600 | Te4I4 | 39.146 | 8 | −199.06549 | −0.005 | 0.0024 |
| VASP | r2scan+rvv10 | 600 | Te4I4 | 39.146 | 41 | −199.08657 | −0.036 | 0.0315 |
| VASP | r2scan+rvv10 (spin) | 500 | Li4Te2I12 | 36.968 | 4 | −371.42673 |  | 0.0623 |
| VASP | r2scan+rvv10 | 600 | Li4Te2I12 | 34.986 | 4 | −371.55116 | 0.034 | 0.0064 |
| VASP | r2scan+rvv10 | 600 | Li4Te2I12 | 34.986 | 9 | −371.55797 | 0.018 | 0.0062 |
| VASP | r2scan+rvv10 (spin) | 500 | Mg2Te2I12 | 41.966 | 4 | −359.17199 |  | 0.0380 |
| VASP | r2scan+rvv10 | 600 | Mg2Te2I12 | 39.559 | 4 | −359.27643 | −0.004 | 0.0014 |
| VASP | r2scan+rvv10 | 600 | Mg2Te2I12 | 39.559 | 13 | −359.29646 | −0.024 | 0.0198 |
